# A search for the easiest hydrolysis for S1: VXe2Se3N

Its self-consistent runs, the preliminary ones and those for corrections included. Energies and band edges depend on the program, functional, cutoff and k-points
| Program | Functional | Cutoff (eV) | Cell | Å³/atom | k-points | Energy (eV) | Pressure (GPa) | Largest force (eV/Å) |
| --- | --- | --- | --- | --- | --- | --- | --- | --- |
| VASP | r2scan+rvv10 (spin) | 500 | Xe4 | 72.610 | 8 | −93.58586 |  | 0.0000 |
| VASP | r2scan+rvv10 | 600 | Xe4 | 57.810 | 4 | −93.69033 | −0.002 | 0.0000 |
| VASP | r2scan+rvv10 | 600 | Xe4 | 57.743 | 8 | −93.69119 | −0.000 | 0.0000 |
| VASP | r2scan+rvv10 | 600 | Xe4 | 57.743 | 16 | −93.69341 | −0.006 | 0.0000 |
| VASP | r2scan+rvv10 (spin) | 500 | V1N1 | 8.549 | 32 | −27.64671 |  | 0.0000 |
| VASP | r2scan+rvv10 | 600 | V1N1 | 8.445 | 96 | −27.66914 | −0.159 | 0.0000 |
| VASP | r2scan+rvv10 (spin) | 500 | V1N1 | 8.445 | 192 | −27.64930 |  | 0.0000 |
| VASP | r2scan+rvv10 | 500 | V1N1 | 8.445 | 192 | −27.64930 |  | 0.0000 |
| VASP | r2scan+rvv10 (spin) | 500 | V2N2 | 8.445 | 256 | −55.29806 |  | 0.0007 |
| VASP | r2scan+rvv10 (spin) | 500 | V2N2 | 8.445 | 96 | −55.29824 |  | 0.0000 |
| VASP | r2scan+rvv10 (spin) | 500 | V2N2 | 8.445 | 228 | −55.29691 |  | 0.0009 |
| VASP | r2scan+rvv10 | 600 | V1N1 | 8.445 | 462 | −27.66888 | −0.023 | 0.0000 |
| VASP | r2scan+rvv10 (spin) | 500 | V1N1 | 8.681 | 20 | −27.23704 |  | 0.0000 |
| VASP | r2scan+rvv10 (spin) | 600 | V1N1 | 8.552 | 47 | −27.27027 | 0.491 | 0.0000 |
| VASP | r2scan+rvv10 (spin) | 600 | V1N1 | 8.553 | 47 | −27.27023 | 0.419 | 0.0000 |
| VASP | r2scan+rvv10 | 500 | V1N1 | 8.552 | 84 | −27.24618 |  | 0.0000 |
| VASP | r2scan+rvv10 (spin) | 500 | V1N1 | 8.552 | 84 | −27.24618 |  | 0.0000 |
| VASP | r2scan+rvv10 (spin) | 500 | V2N2 | 8.552 | 144 | −54.69642 |  | 0.0000 |
| VASP | r2scan+rvv10 (spin) | 500 | V1N1 | 8.552 | 104 | −27.24408 |  | 0.0000 |
| VASP | r2scan+rvv10 (spin) | 500 | V2N2 | 8.552 | 144 | −54.69268 |  | 0.0000 |
| VASP | r2scan+rvv10 (spin) | 600 | V2N2 | 8.845 | 32 | −54.79828 | 0.092 | 0.0000 |
| VASP | r2scan+rvv10 (spin) | 600 | V2N2 | 8.845 | 275 | −54.79463 | 0.436 | 0.0000 |
| VASP | r2scan+rvv10 | 600 | O1H2 | 650.000 | 1 | −15.06425 | −0.002 | 0.0013 |
| VASP | r2scan+rvv10 | 600 | O1H2 | 650.000 | 1 | −15.06426 | −0.002 | 0.0012 |
| VASP | r2scan+rvv10 | 600 | Se1H2 | 650.000 | 1 | −20.67330 | −0.001 | 0.0004 |
| VASP | r2scan+rvv10 (spin) | 500 | V4H12O12 | 7.835 | 6 | −219.72035 |  | 0.3359 |
| VASP | r2scan+rvv10 (spin) | 600 | V4H12O12 | 7.604 | 10 | −219.92499 | 0.099 | 0.0112 |
| VASP | r2scan+rvv10 | 500 | V4H12O12 | 7.604 | 23 | −214.09593 |  | 0.5305 |
| VASP | r2scan+rvv10 (spin) | 500 | V4H12O12 | 7.604 | 23 | −219.82494 |  | 0.0630 |
| VASP | r2scan+rvv10 (spin) | 500 | V4H12O12 | 7.604 | 23 | −219.71782 |  | 0.1790 |
| VASP | r2scan+rvv10 (spin) | 500 | V4H12O12 | 7.604 | 63 | −219.91390 |  | 0.3978 |
| VASP | r2scan+rvv10 (spin) | 500 | V4H12O12 | 7.602 | 28 | −219.93379 |  | 0.4872 |
| VASP | r2scan+rvv10 (spin) | 500 | V4H12O12 | 7.604 | 12 | −219.82090 |  | 0.0636 |
| VASP | r2scan+rvv10 (spin) | 500 | V4H12O12 | 7.602 | 28 | −219.93973 |  | 0.3920 |
| VASP | r2scan+rvv10 (spin) | 500 | V4H12O12 | 7.602 | 28 | −219.84864 |  | 0.5120 |
| VASP | r2scan+rvv10 (spin) | 500 | V4H12O12 | 7.602 | 28 | −219.85707 |  | 0.4272 |
| VASP | r2scan+rvv10 (spin) | 600 | V4H12O12 | 7.616 | 14 | −220.05162 | 0.061 | 0.0097 |
| VASP | r2scan+rvv10 (spin) | 600 | V4H12O12 | 7.615 | 14 | −220.09796 | 0.005 | 0.0286 |
| VASP | r2scan+rvv10 (spin) | 600 | V4H12O12 | 7.616 | 50 | −220.05239 | 0.010 | 0.0084 |
| VASP | r2scan+rvv10 (spin) | 600 | V4H12O12 | 7.615 | 50 | −220.09859 | 0.016 | 0.0281 |
| VASP | r2scan+rvv10 (spin) | 500 | V4H12O12 | 7.615 | 26 | −219.99443 |  | 0.0730 |
| VASP | r2scan+rvv10 (spin) | 500 | V4H12O12 | 7.615 | 26 | −219.91472 |  | 0.1016 |
| VASP | r2scan+rvv10 (spin) | 500 | V4H12O12 | 7.615 | 26 | −219.90582 |  | 0.1249 |
| VASP | r2scan+rvv10 (spin) | 500 | V4H12O12 | 7.615 | 26 | −219.94364 |  | 0.1231 |
| VASP | r2scan+rvv10 (spin) | 500 | V4H12O12 | 7.615 | 26 | −219.92046 |  | 0.1379 |
| VASP | r2scan+rvv10 (spin) | 500 | V8N7O1 | 8.622 | 8 | −218.81964 |  | 0.3303 |
| VASP | r2scan+rvv10 (spin) | 600 | V8N7O1 | 8.500 | 10 | −219.02409 | 0.033 | 0.0250 |
| VASP | r2scan+rvv10 (spin) | 600 | V8N7O1 | 8.497 | 10 | −219.02157 | 0.072 | 0.0241 |
| VASP | r2scan+rvv10 | 500 | V8N7O1 | 8.500 | 27 | −218.87691 |  | 0.1545 |
| VASP | r2scan+rvv10 (spin) | 500 | V8N7O1 | 8.500 | 27 | −218.87691 |  | 0.1550 |
| VASP | r2scan+rvv10 (spin) | 500 | V8N7O1 | 8.500 | 27 | −218.87686 |  | 0.1511 |
| VASP | r2scan+rvv10 (spin) | 500 | V8N7O1 | 8.500 | 27 | −218.87690 |  | 0.1521 |
| VASP | r2scan+rvv10 (spin) | 500 | V8N7O1 | 8.500 | 27 | −218.87685 |  | 0.1519 |
| VASP | r2scan+rvv10 (spin) | 500 | V8N7O1 | 8.500 | 27 | −218.87689 |  | 0.1548 |
| VASP | r2scan+rvv10 (spin) | 500 | V8N7O1 | 8.500 | 27 | −218.87691 |  | 0.1623 |
| VASP | r2scan+rvv10 (spin) | 500 | V8N7O1 | 8.500 | 27 | −218.87691 |  | 0.1561 |
| VASP | r2scan+rvv10 (spin) | 600 | V8N7O1 | 8.500 | 48 | −219.03390 | −0.178 | 0.1666 |
| VASP | r2scan+rvv10 (spin) | 600 | V8N7O1 | 8.500 | 48 | −219.03390 | −0.183 | 0.1667 |
